# A comparison of magnetic orders under pressure for F1-1: CsRbTlCoCl6

Its self-consistent runs. A gap that is reported also takes in k-points off these meshes
| Program | Functional | Cutoff (eV) | Cell | Å³/atom | k-points | Energy (eV) | Band edges on its mesh (eV) | Pressure (GPa) | Largest force (eV/Å) |
| --- | --- | --- | --- | --- | --- | --- | --- | --- | --- |
| Our DFT code | r2scan+rvv10 (spin) | 500 | Cs4Rb4Tl4Co4Cl24 | 29.682 | 19 | −128235.53063 | 3.4900 4.7625 | −0.005 | 0.0018 |
| Our DFT code | r2scan+rvv10 (spin) | 500 | Cs4Rb4Tl4Co4Cl24 | 29.980 | 19 | −128235.51960 | 3.3973 4.6625 | −0.152 | 0.0017 |
| Our DFT code | r2scan+rvv10 (spin) | 500 | Cs4Rb4Tl4Co4Cl24 | 29.980 | 19 | −128235.52030 | 3.3965 4.6842 | −0.180 | 0.0022 |
| Our DFT code | r2scan+rvv10 (spin) | 500 | Cs4Rb4Tl4Co4Cl24 | 29.980 | 19 | −128235.52193 | 3.3982 4.6793 | −0.172 | 0.0021 |
| Our DFT code | r2scan+rvv10 (spin) | 500 | Cs4Rb4Tl4Co4Cl24 | 29.682 | 19 | −128235.52588 | 3.4911 4.7716 | −0.005 | 0.0019 |
| Our DFT code | r2scan+rvv10 (spin) | 500 | Cs4Rb4Tl4Co4Cl24 | 29.682 | 19 | −128235.52538 | 3.4947 4.7628 | −0.002 | 0.0014 |
| Our DFT code | r2scan+rvv10 (spin) | 500 | Cs4Rb4Tl4Co4Cl24 | 29.682 | 19 | −128235.52797 | 3.4948 4.7624 | −0.023 | 0.0019 |
| Our DFT code | r2scan+rvv10 (spin) | 500 | Cs4Rb4Tl4Co4Cl24 | 29.094 | 19 | −128235.50784 | 3.6843 4.9468 | 0.342 | 0.0009 |
| Our DFT code | r2scan+rvv10 (spin) | 500 | Cs4Rb4Tl4Co4Cl24 | 30.281 | 19 | −128235.50556 | 3.3035 4.5865 | −0.309 | 0.0015 |
| Our DFT code | r2scan+rvv10 (spin) | 500 | Cs4Rb4Tl4Co4Cl24 | 29.094 | 19 | −128235.50786 | 3.6854 4.9460 | 0.342 | 0.0013 |
| Our DFT code | r2scan+rvv10 (spin) | 500 | Cs4Rb4Tl4Co4Cl24 | 30.281 | 19 | −128235.50568 | 3.3025 4.5885 | −0.307 | 0.0014 |
| Our DFT code | r2scan+rvv10 (spin) | 500 | Cs4Rb4Tl4Co4Cl24 | 29.094 | 19 | −128235.50241 | 3.7158 4.9192 | 0.346 | 0.0042 |
| Our DFT code | r2scan+rvv10 (spin) | 500 | Cs4Rb4Tl4Co4Cl24 | 29.682 | 19 | −128235.52571 | 3.5182 4.7353 | −0.001 | 0.0034 |
| Our DFT code | r2scan+rvv10 (spin) | 500 | Cs4Rb4Tl4Co4Cl24 | 30.281 | 19 | −128235.50126 | 3.3280 4.5605 | −0.303 | 0.0041 |
